# A search for the voltage window for S26: Li5H2NO2

Its self-consistent runs, the preliminary ones and those for corrections included. Energies and band edges depend on the cutoff and k-points, and different programs and functionals share no zero
| Program | Functional | Cutoff (eV) | Cell | Å³/atom | k-points | Energy (eV) | Pressure (GPa) | Largest force (eV/Å) |
| --- | --- | --- | --- | --- | --- | --- | --- | --- |
| VASP | r2scan+rvv10 (spin) | 500 | Li2O1 | 7.961 | 16 | −19.90133 |  | 0.0000 |
| VASP | r2scan+rvv10 | 600 | Li2O1 | 7.968 | 10 | −19.90801 | 0.002 | 0.0000 |
| VASP | r2scan+rvv10 | 600 | Li2O1 | 7.968 | 35 | −19.90823 | 0.003 | 0.0000 |
| VASP | r2scan+rvv10 (spin) | 500 | Li4H8N4 | 7.765 | 9 | −88.71265 |  | 0.1082 |
| VASP | r2scan+rvv10 | 600 | Li4H8N4 | 7.695 | 8 | −88.78451 | 0.052 | 0.0145 |
| VASP | r2scan+rvv10 | 600 | Li4H8N4 | 7.695 | 26 | −88.78454 | −0.236 | 0.0152 |
| VASP | r2scan+rvv10 (spin) | 500 | Li1H1 | 8.104 | 20 | −8.42751 |  | 0.0000 |
| VASP | r2scan+rvv10 | 600 | Li1H1 | 8.014 | 16 | −8.43561 | 0.008 | 0.0000 |
| VASP | r2scan+rvv10 | 600 | Li1H1 | 8.014 | 56 | −8.43626 | −0.307 | 0.0000 |
| VASP | r2scan+rvv10 (spin) | 500 | Li8H4N4 | 8.518 | 12 | −91.58602 |  | 0.1526 |
| VASP | r2scan+rvv10 | 600 | Li8H4N4 | 8.175 | 10 | −91.68926 | −0.088 | 0.0238 |
| VASP | r2scan+rvv10 | 600 | Li8H4N4 | 8.175 | 36 | −91.69132 | −0.204 | 0.0159 |
| VASP | r2scan+rvv10 (spin) | 500 | Li16O8 | 7.962 | 12 | −159.20865 |  | 0.0279 |
| VASP | r2scan+rvv10 | 600 | Li16O8 | 7.965 | 8 | −159.26018 | −0.021 | 0.0316 |
| VASP | r2scan+rvv10 | 600 | Li16O8 | 7.965 | 27 | −159.26097 | −0.023 | 0.0314 |
| VASP | r2scan+rvv10 (spin) | 500 | Li30H18N16 | 7.828 | 7 | −364.83280 |  | 0.1128 |
| VASP | r2scan+rvv10 | 600 | Li30H18N16 | 7.771 | 6 | −365.13169 | 0.017 | 0.0231 |
| VASP | r2scan+rvv10 | 600 | Li30H18N16 | 7.771 | 15 | −365.13546 | −0.095 | 0.0229 |
| VASP | r2scan+rvv10 (spin) | 500 | H12N4 | 7.914 | 8 | −82.50638 |  | 0.1259 |
| VASP | r2scan+rvv10 | 600 | H12N4 | 7.282 | 6 | −82.60072 | −0.082 | 0.0177 |
| VASP | r2scan+rvv10 | 600 | H12N4 | 7.282 | 22 | −82.60153 | −0.387 | 0.0177 |
| VASP | r2scan+rvv10 (spin) | 500 | H12N4 | 7.139 | 16 | −82.50115 |  | 0.1268 |
| VASP | r2scan+rvv10 | 600 | H12N4 | 6.924 | 10 | −82.57303 | −0.030 | 0.0196 |
| VASP | r2scan+rvv10 | 600 | H12N4 | 6.924 | 48 | −82.57322 | −0.315 | 0.0190 |
| VASP | r2scan+rvv10 | 600 | N1H3 | 487.500 | 1 | −20.19735 | −0.005 | 0.0042 |
| VASP | r2scan+rvv10 | 600 | N1H3 | 487.500 | 1 | −20.19734 | −0.005 | 0.0042 |
